# Self-consistent phonons for S306: CsAlSnAs2

Its self-consistent runs, the preliminary ones and those for corrections included. Energies and band edges depend on the cutoff and k-points, and different programs and functionals share no zero. A gap that is reported also takes in k-points off these meshes
| Program | Functional | Cutoff (eV) | Cell | Å³/atom | k-points | Energy (eV) | Band edges on its mesh (eV) | Pressure (GPa) | Largest force (eV/Å) |
| --- | --- | --- | --- | --- | --- | --- | --- | --- | --- |
| Our DFT code | r2scan+rvv10 | 500 | Cs2Al2Sn2As4 | 30.423 | 13 | −43979.33825 | 6.8728 7.8533 | 0.034 | 0.0581 |
| Our DFT code | r2scan+rvv10 | 500 | Cs2Al2Sn2As4 | 30.444 | 25 | −43979.35175 | 6.8688 7.9651 | −0.005 | 0.0019 |
| Our DFT code | r2scan+rvv10 | 500 | Cs2Al2Sn2As4 | 30.444 | 36 | −43979.35113 | 6.8877 7.8600 | −0.003 | 0.0091 |
| Our DFT code | r2scan+rvv10 | 500 | Cs2Al2Sn2As4 | 30.444 | 41 | −43979.35311 | 6.8852 8.0717 | −0.005 | 0.0016 |
| Our DFT code | r2scan+rvv10 | 500 | Cs6Al6Sn6As12 | 32.708 | 14 | −131933.79080 | 6.2348 7.1176 | −1.088 | 3.4892 |
| Our DFT code | r2scan+rvv10 | 500 | Cs6Al6Sn6As12 | 32.708 | 14 | −131934.43855 | 6.1543 7.1538 | 0.440 | 2.6595 |
| Our DFT code | r2scan+rvv10 | 500 | Cs6Al6Sn6As12 | 32.708 | 14 | −131935.12118 | 6.0555 7.1959 | −1.144 | 1.8133 |
| Our DFT code | r2scan+rvv10 | 500 | Cs6Al6Sn6As12 | 32.708 | 14 | −131934.13688 | 6.1515 7.1515 | −0.442 | 2.6549 |
| Our DFT code | r2scan+rvv10 | 500 | Cs6Al6Sn6As12 | 32.708 | 14 | −131934.84226 | 6.2397 7.2145 | −0.380 | 1.7732 |
| Our DFT code | r2scan+rvv10 | 500 | Cs6Al6Sn6As12 | 32.708 | 14 | −131935.13202 | 6.1770 7.2297 | −0.657 | 2.1201 |
| Our DFT code | r2scan+rvv10 | 500 | Cs6Al6Sn6As12 | 32.708 | 14 | −131934.51049 | 6.2573 7.1733 | 0.082 | 2.6606 |
| Our DFT code | r2scan+rvv10 | 500 | Cs6Al6Sn6As12 | 32.708 | 14 | −131933.94206 | 6.3484 7.1608 | 0.169 | 2.8376 |
| Our DFT code | r2scan+rvv10 | 500 | Cs6Al6Sn6As12 | 32.708 | 14 | −131935.39137 | 6.1260 7.1414 | −1.303 | 1.6302 |
| Our DFT code | r2scan+rvv10 | 500 | Cs6Al6Sn6As12 | 32.708 | 14 | −131934.70904 | 6.2574 7.1853 | −1.257 | 2.2633 |
| Our DFT code | r2scan+rvv10 | 500 | Cs6Al6Sn6As12 | 32.708 | 14 | −131934.68271 | 6.1817 7.1920 | −0.961 | 1.9607 |
| Our DFT code | r2scan+rvv10 | 500 | Cs6Al6Sn6As12 | 32.708 | 14 | −131934.13516 | 6.1305 7.1639 | −0.395 | 2.6816 |
| Our DFT code | r2scan+rvv10 | 500 | Cs6Al6Sn6As12 | 32.708 | 14 | −131934.71062 | 6.1949 7.1557 | −0.514 | 2.3131 |
| Our DFT code | r2scan+rvv10 | 500 | Cs6Al6Sn6As12 | 32.708 | 14 | −131934.86646 | 6.1038 7.2156 | −0.652 | 2.1215 |
